# HSE06 under pressure for F1-1250: KRbTlP3O9

Its self-consistent runs, the preliminary ones and those for corrections included. Energies and band edges depend on the cutoff and k-points, and different programs and functionals share no zero. A gap that is reported also takes in k-points off these meshes
| Program | Functional | Cutoff (eV) | Cell | Å³/atom | k-points | Energy (eV) | Band edges on its mesh (eV) | Pressure (GPa) | Largest force (eV/Å) |
| --- | --- | --- | --- | --- | --- | --- | --- | --- | --- |
| Our DFT code | r2scan+rvv10 | 500 | Rb4K4Tl4P12O36 | 15.499 | 26 | −94700.67186 | 3.6410 8.9291 | 0.005 | 0.0022 |
| Our DFT code | r2scan+rvv10 | 500 | Rb4K4Tl4P12O36 | 15.654 | 26 | −94700.65751 | 3.5183 8.8034 | −0.320 | 0.0009 |
| Our DFT code | r2scan+rvv10 | 500 | Rb4K4Tl4P12O36 | 15.654 | 26 | −94700.65550 | 3.5164 8.8066 | −0.350 | 0.0015 |
| Our DFT code | r2scan+rvv10 | 500 | Rb4K4Tl4P12O36 | 15.654 | 26 | −94700.65681 | 3.5185 8.7958 | −0.334 | 0.0008 |
| Our DFT code | r2scan+rvv10 | 500 | Rb4K4Tl4P12O36 | 15.499 | 26 | −94700.65999 | 3.6391 8.9331 | −0.017 | 0.0014 |
| Our DFT code | r2scan+rvv10 | 500 | Rb4K4Tl4P12O36 | 15.499 | 26 | −94700.66302 | 3.6393 8.9357 | −0.045 | 0.0009 |
| Our DFT code | r2scan+rvv10 | 500 | Rb4K4Tl4P12O36 | 15.499 | 26 | −94700.65956 | 3.6355 8.9351 | 0.062 | 0.0010 |
| Our DFT code | r2scan+rvv10 | 500 | Rb4K4Tl4P12O36 | 15.192 | 26 | −94700.63306 | 3.8961 9.1898 | 0.704 | 0.0009 |
| Our DFT code | r2scan+rvv10 | 500 | Rb4K4Tl4P12O36 | 15.812 | 26 | −94700.63412 | 3.3960 8.6756 | −0.618 | 0.0017 |
| Our DFT code | hse06 | 500 | Rb4K4Tl4P12O36 | 15.499 | 4 | −94558.10839 | 3.1586 9.3121 |  |  |
| Our DFT code | r2scan+rvv10 | 500 | Rb4K4Tl4P12O36 | 15.192 | 7 | −94700.63301 | 3.8802 9.2368 |  |  |
| Our DFT code | r2scan+rvv10 | 500 | Rb4K4Tl4P12O36 | 15.499 | 7 | −94700.67185 | 3.6210 8.9776 |  |  |
| Our DFT code | r2scan+rvv10 | 500 | Rb4K4Tl4P12O36 | 15.812 | 7 | −94700.63419 | 3.3720 8.7254 |  |  |
| Our DFT code | hse06 | 500 | Rb4K4Tl4P12O36 | 15.192 | 4 | −94557.79369 | 3.4336 9.5706 |  |  |
| Our DFT code | hse06 | 500 | Rb4K4Tl4P12O36 | 15.499 | 4 | −94558.09426 | 3.1664 9.3150 |  |  |
| Our DFT code | hse06 | 500 | Rb4K4Tl4P12O36 | 15.812 | 4 | −94558.31640 | 2.9082 9.0661 |  |  |
